# A shear to the peak of the stress for S64: NaLi6Cr8CuO28

Its self-consistent runs, the preliminary ones and those for corrections included. Energies and band edges depend on the cutoff and k-points, and different programs and functionals share no zero. A gap that is reported also takes in k-points off these meshes
| Program | Functional | Cutoff (eV) | Cell | Å³/atom | k-points | Energy (eV) | Band edges on its mesh (eV) | Pressure (GPa) | Largest force (eV/Å) |
| --- | --- | --- | --- | --- | --- | --- | --- | --- | --- |
| Our DFT code | r2scan+rvv10 | 500 | Na1Li6Cu1Cr8O28 | 12.778 | 19 | −52326.89354 | 4.0496 4.9763 | 0.011 | 0.0092 |
| Our DFT code | r2scan+rvv10 | 500 | Na1Li6Cu1Cr8O28 | 12.778 | 52 | −52326.89353 | 4.0542 4.9703 | 0.011 | 0.0092 |
| Our DFT code | r2scan+rvv10 | 500 | Na1Li6Cu1Cr8O28 | 12.778 | 38 | −52326.89354 | 4.0542 4.9703 | 0.011 | 0.0092 |
| Our DFT code | r2scan+rvv10 | 500 | Na1Li6Cu1Cr8O28 | 12.778 | 37 | −52326.88795 | 4.0557 4.9734 | 0.102 | 0.0011 |
| Our DFT code | r2scan+rvv10 | 500 | Na1Li6Cu1Cr8O28 | 12.906 | 37 | −52326.88145 | 3.9588 4.8847 | −0.154 | 0.0005 |
| Our DFT code | r2scan+rvv10 | 500 | Na1Li6Cu1Cr8O28 | 12.906 | 37 | −52326.87707 | 3.9573 4.8837 | −0.305 | 0.0015 |
| Our DFT code | r2scan+rvv10 | 500 | Na1Li6Cu1Cr8O28 | 12.906 | 37 | −52326.88139 | 3.9568 4.8829 | −0.328 | 0.0005 |
| Our DFT code | r2scan+rvv10 | 500 | Na1Li6Cu1Cr8O28 | 12.778 | 37 | −52326.88642 | 4.0613 4.9734 | 0.109 | 0.0008 |
| Our DFT code | r2scan+rvv10 | 500 | Na1Li6Cu1Cr8O28 | 12.778 | 37 | −52326.88153 | 4.0482 4.9762 | 0.109 | 0.0014 |
| Our DFT code | r2scan+rvv10 | 500 | Na1Li6Cu1Cr8O28 | 12.809 | 37 | −52326.88899 | 4.0328 4.9509 | −0.001 | 0.0006 |
| Our DFT code | r2scan+rvv10 | 500 | Na1Li6Cu1Cr8O28 | 12.901 | 37 | −52326.82187 | 3.9745 4.8844 | −0.072 | 0.0019 |
| Our DFT code | r2scan+rvv10 | 500 | Na1Li6Cu1Cr8O28 | 12.868 | 37 | −52326.82201 | 3.9994 4.9073 | −0.000 | 0.0019 |
| Our DFT code | r2scan+rvv10 | 500 | Na1Li6Cu1Cr8O28 | 12.946 | 37 | −52326.61198 | 3.9619 4.8622 | −0.075 | 0.0019 |
| Our DFT code | r2scan+rvv10 | 500 | Na1Li6Cu1Cr8O28 | 12.911 | 37 | −52326.61120 | 3.9886 4.8860 | −0.001 | 0.0018 |
| Our DFT code | r2scan+rvv10 | 500 | Na1Li6Cu1Cr8O28 | 12.951 | 37 | −52326.27342 | 3.9841 4.8795 | −0.051 | 0.0015 |
| Our DFT code | r2scan+rvv10 | 500 | Na1Li6Cu1Cr8O28 | 12.927 | 37 | −52326.27172 | 4.0025 4.8959 | −0.000 | 0.0024 |
| Our DFT code | r2scan+rvv10 | 500 | Na1Li6Cu1Cr8O28 | 12.941 | 37 | −52325.83066 | 4.0213 4.9203 | −0.022 | 0.0008 |
| Our DFT code | r2scan+rvv10 | 500 | Na1Li6Cu1Cr8O28 | 12.935 | 37 | −52325.83187 | 4.0264 4.9237 | 0.004 | 0.0020 |
| Our DFT code | r2scan+rvv10 | 500 | Na1Li6Cu1Cr8O28 | 12.941 | 37 | −52325.41707 | 4.0402 4.9550 | 0.284 | 0.0006 |
| Our DFT code | r2scan+rvv10 | 500 | Na1Li6Cu1Cr8O28 | 13.118 | 37 | −52325.48702 | 3.9001 4.8320 | 0.142 | 0.0012 |
| Our DFT code | r2scan+rvv10 | 500 | Na1Li6Cu1Cr8O28 | 13.250 | 37 | −52325.50954 | 3.7963 4.7454 | −0.001 | 0.0024 |
| Our DFT code | r2scan+rvv10 | 500 | Na1Li6Cu1Cr8O28 | 13.334 | 37 | −52325.52373 | 3.7238 4.6919 | −0.074 | 0.0006 |
| Our DFT code | r2scan+rvv10 | 500 | Na1Li6Cu1Cr8O28 | 13.511 | 37 | −52325.54046 | 3.5722 4.5664 | −0.330 | 0.0017 |
| Our DFT code | r2scan+rvv10 | 500 | Na1Li6Cu1Cr8O28 | 13.419 | 37 | −52325.54829 | 3.6283 4.6284 | −0.141 | 0.0008 |
| Our DFT code | r2scan+rvv10 | 500 | Na1Li6Cu1Cr8O28 | 13.357 | 19 | −52325.55461 | 3.6472 4.6711 | −0.036 | 0.0004 |
| Our DFT code | r2scan+rvv10 | 500 | Na1Li6Cu1Cr8O28 | 13.329 | 19 | −52325.55411 | 3.6595 4.6889 | −0.016 | 0.0014 |
| Our DFT code | r2scan+rvv10 | 500 | Na1Li6Cu1Cr8O28 | 13.322 | 19 | −52325.55538 | 3.6667 4.6948 | −0.004 | 0.0023 |
| Our DFT code | r2scan+rvv10 | 500 | Na1Li6Cu1Cr8O28 | 13.318 | 19 | −52325.55541 | 3.6687 4.6972 | 0.001 | 0.0019 |
| Our DFT code | r2scan+rvv10 | 500 | Na1Li6Cu1Cr8O28 | 12.931 | 37 | −52326.06163 | 4.0144 4.9078 | 0.004 | 0.0010 |
| Our DFT code | r2scan+rvv10 | 500 | Na1Li6Cu1Cr8O28 | 12.938 | 37 | −52325.59795 | 4.0339 4.9387 | 0.072 | 0.0006 |
| Our DFT code | r2scan+rvv10 | 500 | Na1Li6Cu1Cr8O28 | 12.985 | 37 | −52325.61028 | 3.9988 4.9028 | 0.026 | 0.0009 |
| Our DFT code | r2scan+rvv10 | 500 | Na1Li6Cu1Cr8O28 | 13.007 | 37 | −52325.61403 | 3.9819 4.8857 | 0.004 | 0.0021 |
| Our DFT code | r2scan+rvv10 | 500 | Na1Li6Cu1Cr8O28 | 12.933 | 37 | −52325.94867 | 4.0204 4.9152 | 0.004 | 0.0015 |
| Our DFT code | r2scan+rvv10 | 500 | Na1Li6Cu1Cr8O28 | 12.937 | 37 | −52325.71301 | 4.0319 4.9329 | 0.005 | 0.0018 |
